# More states and competing phases in DFT: Zr5Po4F12

DFT here is VASP in r²SCAN+rVV10.

ZrF4, as DFT relaxed it:
P21/c; a 5.561, b 5.583, c 7.955, α 90.0, β 106.5, γ 90.0
Zr 4e 0.788 0.330 0.330
F 4e 0.142 0.340 0.524
F 4e 0.002 0.537 0.207
F 4e 0.478 0.537 0.231
F 4e 0.682 0.247 0.548
Zr has 8 F at 2.04–2.19 Å.

The relaxation of ZrF4 on the coarser k-mesh, printed by the script:
step   energy/eV  volume/Å³  force/(eV/Å)  pressure/GPa  cycles
   1  -224.06791    240.546        0.0409        -1.168       9
   2  -224.08629    237.153        0.0166        -0.091      11
   3   -224.0866    236.812        0.0062         0.077      12

VASP's OSZICAR for ZrF4, on the final 5×4×3 k-mesh:
       N       E                     dE             d eps       ncg     rms          rms(c)
DAV:   1    -0.224345801079E+03   -0.22435E+03   -0.55405E+00  6734   0.156E+01    0.277E+00
DAV:   2    -0.224106007740E+03    0.23979E+00   -0.54224E-01  7688   0.696E+00    0.109E+00
DAV:   3    -0.224087884233E+03    0.18124E-01   -0.11687E-01  7496   0.152E+00    0.551E-01
DAV:   4    -0.224087414006E+03    0.47023E-03   -0.27679E-02  7832   0.141E+00    0.196E-01
DAV:   5    -0.224086877237E+03    0.53677E-03   -0.60040E-03  7680   0.649E-01    0.129E-01
DAV:   6    -0.224086622456E+03    0.25478E-03   -0.94307E-04  7688   0.282E-01    0.353E-02
DAV:   7    -0.224086599612E+03    0.22844E-04   -0.88179E-05  7752   0.679E-02    0.630E-03
DAV:   8    -0.224086597012E+03    0.26003E-05   -0.60602E-06  3248   0.154E-02
   1 F= -.22408660E+03 E0= -.22408660E+03  d E =-.105419E-27

ZrPo3, as DFT relaxed it:
P21/m; a 6.206, b 3.970, c 10.564, α 90.0, β 96.8, γ 90.0
Zr 2e 0.285 0.250 0.668
Po 2e 0.564 0.750 0.833
Po 2e 0.238 0.750 0.446
Po 2e 0.923 0.250 0.164
Zr has 8 Po at 3.04–3.33 Å; Po–Po contacts of 3.03–3.18 Å.

The relaxation of ZrPo3 on the coarser k-mesh, printed by the script:
step   energy/eV  volume/Å³  force/(eV/Å)  pressure/GPa  cycles
   1  -406.04393    277.465        0.7114        -1.903       9
   2  -406.10516    271.951        0.6655        -1.166      10
   3  -406.11118    262.765        0.6325        -0.119      11
   4  -406.22015    252.971         0.297         0.373      12
   5  -406.12519    260.239        0.8955        -0.057      12
   6  -406.23459    259.311        0.2601        -0.244      11
   7  -406.25021    258.473        0.1967        -0.052      12
   8  -406.25724    255.077        0.1406         0.092      11
   9  -406.26689    256.986        0.0483        -0.038      11
  10  -406.26501    257.296        0.0823         0.021      12
  11  -406.26786    256.742         0.048         0.008      13
  12  -406.26806    256.898        0.0229         0.024      13
  13  -406.26876    256.857         0.005        -0.018      12
  14  -406.19781    256.857        0.1153        -0.018      10
  15  -406.19646    262.023        0.1423        -0.711      12
  16  -406.17061    259.652        0.5732         0.182      11
  17   -406.0813    256.158        0.6508         1.313      12
  18  -406.16739    257.917        0.4332         0.122      12
  19  -406.14553    258.146        0.4603        -0.016      13
  20   -406.2082    261.099        0.1285        -0.491      12
  21  -406.20022    255.878        0.2484         0.618      12
  22   -406.2137    258.474        0.1278         0.119      12
  23  -406.20276    256.314         0.188         0.268      13
  24  -406.24453    258.474        0.1792         0.133       9
  25  -406.24346    253.333        0.1539         0.788      10
  26  -406.10291    255.441        0.6493         0.032      11
  27  -406.19464    257.371        0.4615        -0.404      13
  28  -406.15961    261.042        0.3799        -0.595      11
  29  -406.25225    254.192        0.2491          0.28      11
  30   -406.2425    258.109        0.2913        -0.511      12
  31  -406.22686    256.863        0.3376         0.121      12
  32  -406.26117    255.371        0.1914         0.015      11
  33  -406.26494    257.661        0.0586        -0.192      11
  34  -406.26591    256.509        0.0486         0.198      12
  35  -406.26869    256.677        0.0278         0.016      13
  36  -406.26839    256.888        0.0097         0.015      12
  37  -406.19748    256.888        0.1118        -0.026      10
  38   -406.1964    262.055        0.1438        -0.714      12
  39  -406.17442    259.607        0.5265         0.205      11
  40  -406.10469    255.851        0.6145         1.272      11
  41  -406.15966    257.996        0.4568         0.004      12
  42  -406.14428      258.2        0.5105         0.002      13
  43  -406.20705    261.321        0.1051         -0.49      12
  44  -406.19083    255.528        0.2094         0.643      11
  45  -406.21198     258.02        0.1707         0.224      11
  46   -406.2018    256.793        0.2064         0.176      12
  47  -406.21842    258.724        0.0677        -0.085      11
  48  -406.21876    258.405        0.0284          0.03      13
  49  -406.21911    258.434        0.0039         0.051      14

VASP's OSZICAR for ZrPo3, on the final 8×6×3 k-mesh:
       N       E                     dE             d eps       ncg     rms          rms(c)
DAV:   1    -0.406777682057E+03   -0.40678E+03   -0.47436E+00 12080   0.193E+01    0.287E+00
DAV:   2    -0.406215718916E+03    0.56196E+00   -0.17501E+00 13330   0.105E+01    0.108E+00
DAV:   3    -0.406226882624E+03   -0.11164E-01   -0.22148E-01 13480   0.662E+00    0.576E-01
DAV:   4    -0.406229116694E+03   -0.22341E-02   -0.53939E-02 12770   0.127E+00    0.200E-01
DAV:   5    -0.406229757045E+03   -0.64035E-03   -0.30863E-03 13390   0.660E-01    0.116E-01
DAV:   6    -0.406230093683E+03   -0.33664E-03   -0.10690E-03 13620   0.291E-01    0.272E-02
DAV:   7    -0.406230093421E+03    0.26190E-06   -0.21699E-04 13000   0.248E-01    0.164E-02
DAV:   8    -0.406230100645E+03   -0.72233E-05   -0.48500E-05 10930   0.823E-02    0.486E-03
DAV:   9    -0.406230100016E+03    0.62813E-06   -0.58665E-06  7680   0.259E-02
   1 F= -.40623010E+03 E0= -.40622297E+03  d E =-.142673E-01
